# A pull to the peak of the stress for F1-1: Sr3Sn2Mo7O28

Its self-consistent runs, the preliminary ones and those for corrections included. Energies and band edges depend on the cutoff and k-points, and different programs and functionals share no zero. A gap that is reported also takes in k-points off these meshes
| Program | Functional | Cutoff (eV) | Cell | Å³/atom | k-points | Energy (eV) | Band edges on its mesh (eV) | Pressure (GPa) | Largest force (eV/Å) |
| --- | --- | --- | --- | --- | --- | --- | --- | --- | --- |
| Our DFT code | r2scan+rvv10 | 500 | Sr3Sn2Mo7O28 | 12.842 | 10 | −73428.58209 | 7.2512 10.0907 | −0.004 | 0.0036 |
| Our DFT code | r2scan+rvv10 | 500 | Sr3Sn2Mo7O28 | 12.842 | 42 | −73428.58217 | 7.2512 10.0712 | −0.003 | 0.0045 |
| Our DFT code | r2scan+rvv10 | 500 | Sr3Sn2Mo7O28 | 12.898 | 22 | −73428.56314 | 7.2060 10.0026 | −0.407 | 0.0013 |
| Our DFT code | r2scan+rvv10 | 500 | Sr3Sn2Mo7O28 | 13.027 | 22 | −73428.53377 | 7.0725 9.8780 | −1.435 | 0.0022 |
| Our DFT code | r2scan+rvv10 | 500 | Sr3Sn2Mo7O28 | 13.027 | 22 | −73428.53535 | 7.0647 9.8654 | −1.331 | 0.0007 |
| Our DFT code | r2scan+rvv10 | 500 | Sr3Sn2Mo7O28 | 12.897 | 22 | −73428.55218 | 7.2023 10.0047 | −0.424 | 0.0011 |
| Our DFT code | r2scan+rvv10 | 500 | Sr3Sn2Mo7O28 | 12.897 | 22 | −73428.55900 | 7.1964 9.9960 | −0.416 | 0.0007 |
| Our DFT code | r2scan+rvv10 | 500 | Sr3Sn2Mo7O28 | 12.897 | 22 | −73428.55380 | 7.2146 10.0077 | −0.392 | 0.0008 |
| Our DFT code | r2scan+rvv10 | 500 | Sr3Sn2Mo7O28 | 12.891 | 22 | −73428.56466 | 7.2108 10.0086 | −0.369 | 0.0019 |
| Our DFT code | r2scan+rvv10 | 500 | Sr3Sn2Mo7O28 | 13.028 | 22 | −73428.31669 | 7.1040 9.8600 | −1.202 | 0.0014 |
| Our DFT code | r2scan+rvv10 | 500 | Sr3Sn2Mo7O28 | 13.048 | 22 | −73428.31733 | 7.0836 9.8401 | −1.344 | 0.0020 |
| Our DFT code | r2scan+rvv10 | 500 | Sr3Sn2Mo7O28 | 13.237 | 22 | −73427.67868 | 6.8307 9.5564 | 0.221 | 0.0088 |
| Our DFT code | r2scan+rvv10 | 500 | Sr3Sn2Mo7O28 | 13.471 | 22 | −73427.76092 | 6.5717 9.3282 | −0.861 | 0.0051 |
| Our DFT code | r2scan+rvv10 | 500 | Sr3Sn2Mo7O28 | 13.519 | 22 | −73427.76564 | 6.5202 9.2822 | −1.056 | 0.0037 |
| Our DFT code | r2scan+rvv10 | 500 | Sr3Sn2Mo7O28 | 13.514 | 22 | −73427.76582 | 6.5294 9.2891 | −1.010 | 0.0063 |
| Our DFT code | r2scan+rvv10 | 500 | Sr3Sn2Mo7O28 | 12.971 | 22 | −73428.47526 | 7.1451 9.9228 | −0.916 | 0.0013 |
| Our DFT code | r2scan+rvv10 | 500 | Sr3Sn2Mo7O28 | 12.966 | 22 | −73428.47527 | 7.1500 9.9273 | −0.881 | 0.0012 |
| Our DFT code | r2scan+rvv10 | 500 | Sr3Sn2Mo7O28 | 13.145 | 22 | −73428.01887 | 7.0014 9.7274 | −1.668 | 0.0058 |
| Our DFT code | r2scan+rvv10 | 500 | Sr3Sn2Mo7O28 | 13.170 | 22 | −73428.02047 | 6.9738 9.7000 | −1.801 | 0.0028 |
| Our DFT code | r2scan+rvv10 | 500 | Sr3Sn2Mo7O28 | 13.109 | 22 | −73428.17956 | 7.0297 9.7731 | −1.618 | 0.0091 |
| Our DFT code | r2scan+rvv10 | 500 | Sr3Sn2Mo7O28 | 13.229 | 22 | −73427.84509 | 6.9122 9.6182 | −1.851 | 0.0088 |
| Our DFT code | r2scan+rvv10 | 500 | Sr3Sn2Mo7O28 | 13.248 | 22 | −73427.84572 | 6.8885 9.5983 | −1.924 | 0.0110 |
